# Phonons of S5 in DFT: BeCr2Pt2F12

Calculated with VASP (r²SCAN+rVV10) and phonopy.

## The displacements

| Run | Atom | Displacement (Å) | Energy above the undisplaced cell (meV) | Restoring force over displacement (eV/Å²) | Electronic steps |
| --- | --- | --- | --- | --- | --- |
| 1 | Be 1 | 0.0122 0.0159 −0.0000 | 3.13 | 15.481 | 24 |
| 2 | Be 1 | −0.0056 −0.0000 0.0192 | 3.34 | 16.471 | 24 |
| 3 | F 4 | 0.0122 0.0159 −0.0000 | 2.79 | 14.068 | 24 |
| 4 | F 4 | −0.0122 0.0159 0.0000 | 0.73 | 4.141 | 24 |
| 5 | F 4 | −0.0056 −0.0000 0.0192 | 1.82 | 9.424 | 24 |
| 6 | F 10 | 0.0122 0.0159 −0.0000 | 2.61 | 12.398 | 24 |
| 7 | F 10 | −0.0122 0.0159 0.0000 | 1.37 | 6.952 | 24 |
| 8 | F 10 | −0.0056 −0.0000 0.0192 | 3.24 | 15.982 | 24 |
| 9 | F 16 | 0.0122 0.0159 −0.0000 | 2.00 | 8.996 | 24 |
| 10 | F 16 | −0.0122 0.0159 0.0000 | 1.69 | 7.728 | 24 |
| 11 | F 16 | −0.0056 −0.0000 0.0192 | 3.77 | 18.676 | 24 |
| 12 | F 19 | 0.0122 0.0159 −0.0000 | 2.92 | 13.817 | 24 |
| 13 | F 19 | −0.0122 0.0159 0.0000 | 3.03 | 14.368 | 24 |
| 14 | F 19 | −0.0056 −0.0000 0.0192 | 0.46 | 2.512 | 24 |
| 15 | F 28 | 0.0122 0.0159 −0.0000 | 2.14 | 11.026 | 24 |
| 16 | F 28 | −0.0122 0.0159 0.0000 | 1.54 | 7.873 | 24 |
| 17 | F 28 | −0.0056 −0.0000 0.0192 | 2.98 | 15.091 | 24 |
| 18 | F 31 | 0.0122 0.0159 −0.0000 | 2.62 | 12.619 | 24 |
| 19 | F 31 | −0.0122 0.0159 0.0000 | 1.08 | 5.066 | 24 |
| 20 | F 31 | −0.0056 −0.0000 0.0192 | 1.90 | 9.232 | 24 |
| 21 | Cr 40 | 0.0122 0.0159 −0.0000 | 5.51 | 26.364 | 24 |
| 22 | Cr 40 | −0.0122 0.0159 0.0000 | 5.21 | 25.783 | 24 |
| 23 | Cr 40 | −0.0056 −0.0000 0.0192 | 5.61 | 27.735 | 24 |
| 24 | Pt 46 | 0.0122 0.0159 −0.0000 | 2.05 | 10.321 | 24 |
| 25 | Pt 46 | −0.0122 0.0159 0.0000 | 6.93 | 34.080 | 24 |
| 26 | Pt 46 | −0.0056 −0.0000 0.0192 | 6.58 | 32.615 | 24 |
| 27 | Be 1 | −0.0122 −0.0159 0.0000 | 3.00 | 14.780 | 24 |
| 28 | F 4 | −0.0122 −0.0159 0.0000 | 2.74 | 13.242 | 24 |
| 29 | F 4 | 0.0122 −0.0159 −0.0000 | 1.03 | 4.344 | 24 |
| 30 | F 4 | 0.0056 0.0000 −0.0192 | 2.10 | 9.770 | 24 |
| 31 | F 10 | −0.0122 −0.0159 0.0000 | 2.62 | 13.436 | 24 |
| 32 | F 10 | 0.0122 −0.0159 −0.0000 | 1.46 | 6.865 | 24 |
| 33 | F 10 | 0.0056 0.0000 −0.0192 | 2.99 | 14.809 | 24 |
| 34 | F 16 | −0.0122 −0.0159 0.0000 | 1.68 | 9.012 | 24 |
| 35 | F 16 | 0.0122 −0.0159 −0.0000 | 1.48 | 7.774 | 24 |
| 36 | F 16 | 0.0056 0.0000 −0.0192 | 3.63 | 17.955 | 24 |
| 37 | F 19 | −0.0122 −0.0159 0.0000 | 2.72 | 14.016 | 24 |
| 38 | F 19 | 0.0122 −0.0159 −0.0000 | 2.83 | 14.613 | 24 |
| 39 | F 19 | 0.0056 0.0000 −0.0192 | 0.61 | 2.436 | 24 |
| 40 | F 28 | −0.0122 −0.0159 0.0000 | 2.30 | 10.769 | 24 |
| 41 | F 28 | 0.0122 −0.0159 −0.0000 | 1.68 | 7.845 | 24 |
| 42 | F 28 | 0.0056 0.0000 −0.0192 | 3.18 | 15.275 | 24 |
| 43 | F 31 | −0.0122 −0.0159 0.0000 | 2.69 | 13.515 | 24 |
| 44 | F 31 | 0.0122 −0.0159 −0.0000 | 0.97 | 4.810 | 24 |
| 45 | F 31 | 0.0056 0.0000 −0.0192 | 1.80 | 8.936 | 24 |
| 46 | Cr 40 | −0.0122 −0.0159 0.0000 | 5.26 | 26.927 | 24 |
| 47 | Cr 40 | 0.0122 −0.0159 −0.0000 | 5.16 | 25.572 | 24 |
| 48 | Cr 40 | 0.0056 0.0000 −0.0192 | 5.55 | 27.431 | 24 |
| 49 | Pt 46 | −0.0122 −0.0159 0.0000 | 2.16 | 10.346 | 24 |
| 50 | Pt 46 | 0.0122 −0.0159 −0.0000 | 6.79 | 34.172 | 24 |
| 51 | Pt 46 | 0.0056 0.0000 −0.0192 | 6.53 | 32.624 | 24 |
| 52 | Be 1 | 0.0056 0.0000 −0.0192 | 3.34 | 16.471 | 24 |

## The run that the report quotes

```
DAV:  18    -0.644359550340E+03    0.26825E-03   -0.33721E-04 21480   0.211E-01    0.233E-01
DAV:  19    -0.644359458067E+03    0.92274E-04   -0.55758E-04 19768   0.138E-01    0.100E-01
DAV:  20    -0.644359457128E+03    0.93875E-06   -0.23751E-04 21112   0.797E-02    0.691E-02
DAV:  21    -0.644359455835E+03    0.12928E-05   -0.26999E-05 17872   0.331E-02    0.409E-02
DAV:  22    -0.644359448751E+03    0.70838E-05   -0.10740E-05 13008   0.265E-02    0.346E-02
DAV:  23    -0.644359452927E+03   -0.41754E-05   -0.67817E-06 11032   0.249E-02    0.281E-02
DAV:  24    -0.644359453530E+03   -0.60359E-06   -0.25465E-06  8240   0.145E-02
   1 F= -.64435945E+03 E0= -.64435945E+03  d E =-.432794E-17  mag=    18.0000
```

```
  FREE ENERGIE OF THE ION-ELECTRON SYSTEM (eV)
  ---------------------------------------------------
  free  energy   TOTEN  =      -644.35945353 eV

  energy  without entropy=     -644.35945353  energy(sigma->0) =     -644.35945353
 POSITION                                       TOTAL-FORCE (eV/Angst)
 -----------------------------------------------------------------------------------
     -0.00000      9.49088      0.00000        -0.000488     -0.000641     -0.008639
      0.00000      5.66855     -0.00000        -0.001862      0.001562     -0.013419
      0.00000      1.84622     -0.00000        -0.000090     -0.000592     -0.008815
     -1.28609      4.65768      3.81117        -0.006507      0.005727      0.006432
     -1.28609      0.83535      3.81117        -0.004124      0.006729      0.004700
     -1.28609      8.48000      3.81117         0.001503      0.009906      0.010676
     -2.29877      4.65767      8.51068        -0.022845      0.033073     -0.082906
     -2.29877      0.83534      8.51068        -0.003962      0.009009     -0.011653
     -2.29877      8.48000      8.51068         0.002740      0.008655     -0.008520
     -3.03781      4.90054      5.82848         0.095640     -0.089855     -0.231298
      1.37053      6.81170      5.82702        -0.003427      0.000653     -0.006840
     -3.03781      8.72286      5.82848        -0.003304      0.002362     -0.006956
     -0.54706      4.90054      6.49336         0.001437      0.002433      0.000486
     -4.95539      6.81170      6.49483        -0.015925      0.030137     -0.081502
     -0.54706      8.72286      6.49336         0.001777      0.000347      0.001729
      0.55225      2.83069      3.10311         0.001822     -0.008484     -0.002722
     -3.85609      4.74185      3.10457        -0.002349     -0.006659     -0.003429
      0.55225      6.65301      3.10311        -0.001804     -0.006314     -0.003833
     -2.21300      6.62476      2.18027         0.000368     -0.005535      0.004006
     -2.21300      2.80243      2.18027         0.000435     -0.004778      0.003632
      2.19534      4.71359      2.17881         0.000922     -0.006437      0.003496
      0.27123      4.74185      9.21728         0.005717     -0.008221      0.000866
     -4.13711      6.65301      9.21874         0.040796     -0.100985     -0.196065
     -4.13711      2.83069      9.21874         0.003013     -0.008798     -0.000758
     -1.37186      6.62476     10.14157         0.003292     -0.003498      0.000015
     -1.37186      2.80243     10.14157        -0.003317     -0.000725      0.000748
     -5.78020      4.71359     10.14304        -0.003446     -0.011890     -0.001170
     -0.57368      4.79309      1.15576        -0.002540      0.005625      0.009743
     -0.57368      0.97077      1.15576        -0.001305      0.006430      0.008166
     -0.57368      8.61542      1.15576        -0.001581      0.006655      0.008627
      1.17312      2.72233      0.54029         0.003701      0.000797      0.004930
     -3.23521      4.63350      0.54175         0.003197      0.000797      0.004391
      1.17312      6.54466      0.54029         0.004265      0.001225      0.004891
     -3.01118      4.79309     11.16609         0.001487      0.006401      0.002349
     -3.01118      0.97077     11.16609        -0.006264      0.008924      0.002202
     -3.01118      8.61542     11.16609         0.000151      0.009627     -0.000370
     -0.34965      4.63350     11.78009        -0.000248     -0.000895      0.003140
     -4.75798      6.54466     11.78155        -0.000571     -0.001488      0.007991
     -4.75798      2.72233     11.78155         0.000027     -0.000635      0.003620
     -2.20628      4.71575      2.14801        -0.003801     -0.004050     -0.018349
      2.20205      6.62692      2.14655        -0.007582     -0.004244     -0.015161
     -2.20628      8.53808      2.14801        -0.007697     -0.003042     -0.018438
     -1.37858      4.71575     10.17383        -0.008244      0.001045     -0.009043
     -5.78691      6.62692     10.17529         0.051202     -0.002758     -0.020818
     -1.37858      8.53808     10.17383         0.002198     -0.003779      0.004539
     -3.61818      5.75953      7.50128        -0.077963      0.129433      0.656223
     -3.62377      1.93721      7.52048         0.008590     -0.000377      0.015092
     -3.62377      9.58186      7.52048         0.007913     -0.000702      0.014903
      0.03891      5.75953      4.80136        -0.001983      0.002090     -0.000471
      0.03891      1.93721      4.80136        -0.020402      0.013015     -0.016904
      0.03891      9.58186      4.80136        -0.028564     -0.017274     -0.019514
 -----------------------------------------------------------------------------------
    total drift:                                0.000210     -0.086402     -0.000122
```

## Frequencies at the wave vectors that the supercell holds, in THz

(−0.333, −0.333, −0.333): 1.61 2.29 2.42 2.56 2.94 3.03 3.43 3.59 4.21 4.32 4.85 5.04 5.34 5.44 5.59 5.81 5.98 6.16 6.39 6.75 6.94 7.28 7.44 7.62 8.62 9.15 9.54 10.11 10.54 10.72 11.35 11.49 12.23 12.91 13.40 14.22 15.24 15.45 16.09 16.41 16.55 17.02 17.04 17.62 17.67 18.62 18.85 19.15 22.14 22.65 23.79

Further known sources of error: the phonons' missing dipole–dipole term.
